# Thermal conductivity of the lattice: Fe5Pd4O2F14, polymorph S7

The nominal charges in Fe5Pd4O2F14 are Fe +2, Pd +2, O -2 and F -1.

Thermal conductivity of the lattice of polymorph S7, from three-phonon and isotope scattering in the learned potential (phono3py, relaxation times, with the terms between branches)
| T (K) | Mean over directions (W/(m K)) | Share from coherence between branches |
| --- | --- | --- |
| 100 | 3.66 | 7% |
| 200 | 2.08 | 26% |
| 300 | 1.68 | 41% |
| 600 | 1.31 | 63% |
| 900 | 1.18 | 72% |

At 300 K, in W/(m K)
| Mean | Error bar | Along a | Along b | Along c | Mean with 30 nm grains |
| --- | --- | --- | --- | --- | --- |
| 1.68 | ±0.14 | 1.98 | 2.29 | 0.990 | 1.45 |

Sources of the error bar of S7, added in quadrature
| Source | Arithmetic | Change (W/(m K)) |
| --- | --- | --- |
| Mesh, carried on to an endless one | (1.683 − 1.621)/(∛(108/36) − 1) | 0.140 |
| Range of the constants | 1.606 − 1.621 | −0.015 |

Diffusivity κ/C and effusivity √(κC) of S7, from the mean conductivity and the harmonic heat capacity
| T (K) | κ (W/(m K)) | C (MJ/(m³ K)) | Diffusivity (mm²/s) | Effusivity (W √s/(m² K)) |
| --- | --- | --- | --- | --- |
| 100 | 3.66 | 1.22 | 3.01 | 2110 |
| 300 | 1.68 | 2.43 | 0.692 | 2020 |
| 600 | 1.31 | 2.77 | 0.475 | 1910 |

The modes of S7 at 300 K, with medians weighted by the heat carried as particles
| Median frequency (THz) | Speed (km/s) | Lifetime (ps) | Mean free path (nm) |
| --- | --- | --- | --- |
| 1.7 | 1.67 | 4.1 | 7.3 |

Anharmonicity of S7
| T (K) | Width ÷ frequency, capped at 100%, mean by heat capacity | Heat capacity in overdamped modes | Anharmonic share of the rms force |
| --- | --- | --- | --- |
| 100 | 0.7% | 0.0% | 21% |
| 300 | 2.7% | 0.0% | 26% |
| 600 | 5.4% | 0.0% | 35% |

Limits and warnings
The bar is the mean's alone, and covers the mesh and the range of the third-order constants, but those constants weren't tested against DFT for S7. It doesn't cover the harmonic supercell's size, four-phonon scattering, the shift of frequencies with temperature or defects, which may matter more.
This is the lattice's part alone. If it is a metal, as in the DFT that relaxed it, the electrons carry heat too and scatter the phonons, and both are left out.
The potential has no spins, so magnetic order, its heat capacity and its coupling to the lattice are left out.
No separate long-range electric term is added to the phonons, so the splitting of longitudinal from transverse optical modes is missing at Γ and rough near it.
The values are for a perfect crystal, and assume that the phase survives at each temperature.

Wall time and hardware
The test of anharmonicity, the third-order constants and phono3py's three runs, in the learned potential, for S7 (50 atoms in the cell): 2,787 s on one H100 and 20 CPU cores, both shared with up to five other calculations.


Relaxed in the learned potential, S7 has the same structure as S8, with no atom over 0.01 Å from its counterpart. So these values
  are that one structure's, and can't tell those polymorphs apart.

